# Phonons of S24 in DFT: TiBe2Se3O10

Calculated with VASP (r²SCAN+rVV10) and phonopy.

## The displacements

| Run | Atom | Displacement (Å) | Energy above the undisplaced cell (meV) | Restoring force over displacement (eV/Å²) | Electronic steps |
| --- | --- | --- | --- | --- | --- |
| 1 | Be 1 | 0.0154 −0.0047 −0.0118 | 2.77 | 14.154 | 11 |
| 2 | Be 1 | 0.0036 0.0159 0.0116 | 2.63 | 12.915 | 11 |
| 3 | Be 1 | 0.0153 −0.0064 0.0112 | 3.20 | 16.242 | 11 |
| 4 | Be 7 | 0.0154 −0.0047 −0.0118 | 2.97 | 14.330 | 11 |
| 5 | Be 7 | 0.0036 0.0159 0.0116 | 2.66 | 13.722 | 11 |
| 6 | Be 7 | 0.0153 −0.0064 0.0112 | 2.65 | 13.328 | 11 |
| 7 | O 13 | 0.0154 −0.0047 −0.0118 | 4.87 | 24.032 | 11 |
| 8 | O 13 | 0.0036 0.0159 0.0116 | 2.22 | 11.320 | 11 |
| 9 | O 13 | 0.0153 −0.0064 0.0112 | 2.79 | 13.650 | 11 |
| 10 | O 19 | 0.0154 −0.0047 −0.0118 | 4.59 | 23.141 | 11 |
| 11 | O 19 | 0.0036 0.0159 0.0116 | 2.22 | 10.436 | 11 |
| 12 | O 19 | 0.0153 −0.0064 0.0112 | 3.50 | 17.259 | 11 |
| 13 | O 25 | 0.0154 −0.0047 −0.0118 | 5.12 | 24.043 | 11 |
| 14 | O 25 | 0.0036 0.0159 0.0116 | 1.97 | 10.526 | 11 |
| 15 | O 25 | 0.0153 −0.0064 0.0112 | 4.83 | 24.146 | 11 |
| 16 | O 31 | 0.0154 −0.0047 −0.0118 | 3.10 | 16.171 | 11 |
| 17 | O 31 | 0.0036 0.0159 0.0116 | 1.97 | 9.749 | 11 |
| 18 | O 31 | 0.0153 −0.0064 0.0112 | 4.93 | 24.703 | 11 |
| 19 | O 37 | 0.0154 −0.0047 −0.0118 | 1.20 | 5.811 | 11 |
| 20 | O 37 | 0.0036 0.0159 0.0116 | 4.85 | 24.287 | 11 |
| 21 | O 37 | 0.0153 −0.0064 0.0112 | 4.45 | 21.492 | 11 |
| 22 | O 43 | 0.0154 −0.0047 −0.0118 | 1.87 | 10.408 | 11 |
| 23 | O 43 | 0.0036 0.0159 0.0116 | 2.85 | 13.781 | 11 |
| 24 | O 43 | 0.0153 −0.0064 0.0112 | 4.02 | 20.166 | 11 |
| 25 | O 49 | 0.0154 −0.0047 −0.0118 | 1.14 | 5.227 | 11 |
| 26 | O 49 | 0.0036 0.0159 0.0116 | 4.22 | 20.798 | 11 |
| 27 | O 49 | 0.0153 −0.0064 0.0112 | 4.30 | 20.915 | 11 |
| 28 | O 55 | 0.0154 −0.0047 −0.0118 | 4.81 | 23.355 | 11 |
| 29 | O 55 | 0.0036 0.0159 0.0116 | 3.84 | 17.825 | 11 |
| 30 | O 55 | 0.0153 −0.0064 0.0112 | 1.29 | 6.431 | 11 |
| 31 | O 61 | 0.0154 −0.0047 −0.0118 | 1.86 | 11.015 | 11 |
| 32 | O 61 | 0.0036 0.0159 0.0116 | 5.06 | 24.788 | 11 |
| 33 | O 61 | 0.0153 −0.0064 0.0112 | 0.67 | 4.328 | 11 |
| 34 | O 67 | 0.0154 −0.0047 −0.0118 | 3.86 | 18.815 | 11 |
| 35 | O 67 | 0.0036 0.0159 0.0116 | 1.89 | 11.534 | 11 |
| 36 | O 67 | 0.0153 −0.0064 0.0112 | 2.49 | 14.139 | 11 |
| 37 | Ti 73 | 0.0154 −0.0047 −0.0118 | 4.26 | 22.326 | 11 |
| 38 | Ti 73 | 0.0036 0.0159 0.0116 | 4.68 | 22.879 | 11 |
| 39 | Ti 73 | 0.0153 −0.0064 0.0112 | 4.67 | 23.934 | 11 |
| 40 | Se 79 | 0.0154 −0.0047 −0.0118 | 7.29 | 35.407 | 11 |
| 41 | Se 79 | 0.0036 0.0159 0.0116 | 6.74 | 33.277 | 11 |
| 42 | Se 79 | 0.0153 −0.0064 0.0112 | 6.94 | 33.582 | 11 |
| 43 | Se 85 | 0.0154 −0.0047 −0.0118 | 5.96 | 30.612 | 11 |
| 44 | Se 85 | 0.0036 0.0159 0.0116 | 7.18 | 36.008 | 11 |
| 45 | Se 85 | 0.0153 −0.0064 0.0112 | 5.89 | 29.902 | 11 |
| 46 | Se 91 | 0.0154 −0.0047 −0.0118 | 6.74 | 33.114 | 11 |
| 47 | Se 91 | 0.0036 0.0159 0.0116 | 7.71 | 39.621 | 11 |
| 48 | Se 91 | 0.0153 −0.0064 0.0112 | 7.23 | 35.264 | 11 |
| 49 | Be 1 | −0.0154 0.0047 0.0118 | 2.82 | 13.789 | 11 |
| 50 | Be 1 | −0.0036 −0.0159 −0.0116 | 2.36 | 12.000 | 11 |
| 51 | Be 1 | −0.0153 0.0064 −0.0112 | 3.23 | 15.950 | 11 |
| 52 | Be 7 | −0.0154 0.0047 0.0118 | 2.94 | 15.200 | 11 |
| 53 | Be 7 | −0.0036 −0.0159 −0.0116 | 3.01 | 14.616 | 11 |
| 54 | Be 7 | −0.0153 0.0064 −0.0112 | 2.53 | 12.549 | 11 |
| 55 | O 13 | −0.0154 0.0047 0.0118 | 4.63 | 23.556 | 11 |
| 56 | O 13 | −0.0036 −0.0159 −0.0116 | 2.32 | 11.411 | 11 |
| 57 | O 13 | −0.0153 0.0064 −0.0112 | 2.84 | 14.528 | 11 |
| 58 | O 19 | −0.0154 0.0047 0.0118 | 4.64 | 22.964 | 11 |
| 59 | O 19 | −0.0036 −0.0159 −0.0116 | 1.96 | 10.487 | 11 |
| 60 | O 19 | −0.0153 0.0064 −0.0112 | 3.28 | 16.667 | 11 |
| 61 | O 25 | −0.0154 0.0047 0.0118 | 4.30 | 23.109 | 11 |
| 62 | O 25 | −0.0036 −0.0159 −0.0116 | 2.23 | 10.515 | 11 |
| 63 | O 25 | −0.0153 0.0064 −0.0112 | 4.80 | 24.008 | 11 |
| 64 | O 31 | −0.0154 0.0047 0.0118 | 3.12 | 14.921 | 11 |
| 65 | O 31 | −0.0036 −0.0159 −0.0116 | 1.93 | 9.790 | 11 |
| 66 | O 31 | −0.0153 0.0064 −0.0112 | 4.95 | 24.813 | 11 |
| 67 | O 37 | −0.0154 0.0047 0.0118 | 1.12 | 5.809 | 11 |
| 68 | O 37 | −0.0036 −0.0159 −0.0116 | 4.61 | 23.064 | 11 |
| 69 | O 37 | −0.0153 0.0064 −0.0112 | 3.85 | 20.023 | 11 |
| 70 | O 43 | −0.0154 0.0047 0.0118 | 2.29 | 10.357 | 11 |
| 71 | O 43 | −0.0036 −0.0159 −0.0116 | 2.68 | 13.847 | 11 |
| 72 | O 43 | −0.0153 0.0064 −0.0112 | 4.18 | 20.839 | 11 |
| 73 | O 49 | −0.0154 0.0047 0.0118 | 0.98 | 5.382 | 11 |
| 74 | O 49 | −0.0036 −0.0159 −0.0116 | 4.21 | 21.387 | 11 |
| 75 | O 49 | −0.0153 0.0064 −0.0112 | 4.43 | 22.736 | 11 |
| 76 | O 55 | −0.0154 0.0047 0.0118 | 4.24 | 21.912 | 11 |
| 77 | O 55 | −0.0036 −0.0159 −0.0116 | 3.07 | 16.735 | 11 |
| 78 | O 55 | −0.0153 0.0064 −0.0112 | 1.27 | 6.397 | 11 |
| 79 | O 61 | −0.0154 0.0047 0.0118 | 2.54 | 10.980 | 11 |
| 80 | O 61 | −0.0036 −0.0159 −0.0116 | 4.87 | 24.842 | 11 |
| 81 | O 61 | −0.0153 0.0064 −0.0112 | 1.05 | 4.286 | 11 |
| 82 | O 67 | −0.0154 0.0047 0.0118 | 3.90 | 19.996 | 11 |
| 83 | O 67 | −0.0036 −0.0159 −0.0116 | 2.67 | 11.280 | 11 |
| 84 | O 67 | −0.0153 0.0064 −0.0112 | 3.30 | 14.848 | 11 |
| 85 | Ti 73 | −0.0154 0.0047 0.0118 | 5.01 | 24.077 | 11 |
| 86 | Ti 73 | −0.0036 −0.0159 −0.0116 | 4.42 | 22.668 | 11 |
| 87 | Ti 73 | −0.0153 0.0064 −0.0112 | 4.85 | 23.777 | 11 |
| 88 | Se 79 | −0.0154 0.0047 0.0118 | 6.78 | 34.946 | 11 |
| 89 | Se 79 | −0.0036 −0.0159 −0.0116 | 6.75 | 34.174 | 11 |
| 90 | Se 79 | −0.0153 0.0064 −0.0112 | 6.39 | 33.072 | 11 |
| 91 | Se 85 | −0.0154 0.0047 0.0118 | 6.42 | 31.312 | 11 |
| 92 | Se 85 | −0.0036 −0.0159 −0.0116 | 7.63 | 38.084 | 11 |
| 93 | Se 85 | −0.0153 0.0064 −0.0112 | 6.21 | 30.611 | 11 |
| 94 | Se 91 | −0.0154 0.0047 0.0118 | 6.82 | 34.741 | 11 |
| 95 | Se 91 | −0.0036 −0.0159 −0.0116 | 8.07 | 39.330 | 11 |
| 96 | Se 91 | −0.0153 0.0064 −0.0112 | 6.71 | 34.512 | 11 |

## The run that the report quotes

```
DAV:   5    -0.915965627209E+03    0.27265E-02   -0.15428E-02  1376   0.101E+00    0.224E-01
DAV:   6    -0.915966332197E+03   -0.70499E-03   -0.85733E-03  1384   0.296E-01    0.120E-01
DAV:   7    -0.915966054260E+03    0.27794E-03   -0.11101E-03  1360   0.218E-01    0.313E-02
DAV:   8    -0.915966117389E+03   -0.63129E-04   -0.58347E-04  1296   0.745E-02    0.369E-02
DAV:   9    -0.915966100239E+03    0.17150E-04   -0.39186E-05  1160   0.449E-02    0.183E-02
DAV:  10    -0.915966098436E+03    0.18031E-05   -0.60509E-05  1232   0.285E-02    0.600E-03
DAV:  11    -0.915966097784E+03    0.65251E-06   -0.30560E-06   576   0.143E-02
   1 F= -.91596610E+03 E0= -.91596610E+03  d E =-.395458E-40
```

```
  FREE ENERGIE OF THE ION-ELECTRON SYSTEM (eV)
  ---------------------------------------------------
  free  energy   TOTEN  =      -915.96609778 eV

  energy  without entropy=     -915.96609778  energy(sigma->0) =     -915.96609778
 POSITION                                       TOTAL-FORCE (eV/Angst)
 -----------------------------------------------------------------------------------
      4.83060      3.27123      5.25553        -0.008908     -0.078399     -0.029589
      9.54425      3.26641      5.25684         0.008410      0.000372      0.000475
     14.25790      3.26158      5.25815         0.002636     -0.002165     -0.005599
      8.29070     -3.13199      5.24613         0.002504     -0.007129     -0.001524
      4.01949      0.64566     -1.33098         0.006110     -0.020201      0.007217
      8.73314      0.64084     -1.32967        -0.003237     -0.005868      0.002397
      3.52103      8.00408      4.99953         0.011429     -0.008792      0.028902
      6.17001     -1.02470     -1.59638        -0.011932      0.007194      0.015914
     10.88366     -1.02952     -1.59508        -0.006272     -0.005162      0.001111
      6.98112      1.60086      4.99013         0.001945     -0.004996      0.000010
     11.69477      1.59604      4.99144         0.001063      0.007732      0.005779
     16.40843      1.59122      4.99275         0.000996      0.006824      0.002082
     14.28516      2.37109      8.67337        -0.003066     -0.001008      0.005858
     10.01395      6.14875      2.09626        -0.009208      0.005554      0.005162
      4.04674     -0.24483      2.08424        -0.014508      0.021861      0.016863
      8.76039     -0.24965      2.08555         0.002679     -0.000931      0.001363
     13.47404     -0.25447      2.08686        -0.004315      0.005489     -0.000495
      9.57151      2.37591      8.67206        -0.002707     -0.000709      0.001737
      9.55676      1.15563     -2.63268         0.003863      0.000085     -0.004499
      5.65422      3.78601      3.95253        -0.027116     -0.005086      0.011993
     10.36788      3.78119      3.95383        -0.009526     -0.008481     -0.002674
     15.08153      3.77637      3.95514        -0.006560     -0.006054      0.000047
      9.11432     -2.61721      3.94313        -0.004100     -0.003098     -0.004850
     13.82797     -2.62203      3.94443        -0.000188      0.000404     -0.009459
      4.10375      7.10744      6.24062         0.123655     -0.141542     -0.082344
      6.75273     -1.92134     -0.35529         0.005226     -0.003629      0.006933
     11.46638     -1.92616     -0.35398        -0.011315      0.003849      0.015248
      7.56384      0.70422      6.23122        -0.016293      0.005550      0.014983
     12.27750      0.69940      6.23253        -0.013812      0.002644      0.014851
     16.99115      0.69458      6.23384        -0.013499      0.000983      0.015119
     11.15084      4.64116     12.41882        -0.007032      0.008294     -0.004516
      4.81496     -0.60514     -0.75552         0.012430      0.007217     -0.021273
      9.52861     -0.60997     -0.75421         0.006537      0.003573     -0.005681
      5.62607      2.02042      5.83100        -0.005521      0.022346     -0.010445
     10.33973      2.01560      5.83230         0.001386     -0.000499     -0.004268
     15.05338      2.01078      5.83361         0.003195     -0.001154      0.000281
      1.76273      0.47505      1.08201        -0.011557      0.006221     -0.006438
      6.47638      0.47023      1.08331         0.009877      0.020833     -0.000169
     11.19003      0.46541      1.08462         0.001846      0.012722     -0.010423
      7.28749      3.09579      7.66983        -0.013619     -0.001304     -0.012133
     12.00115      3.09097      7.67113        -0.006597      0.002958     -0.007050
     16.71480      3.08615      7.67244        -0.010318      0.001085     -0.007951
     11.92440      0.25657     -1.94559         0.020881      0.005966      0.000814
      8.02186      2.88695      4.63961        -0.000109      0.006055     -0.010361
     12.73551      2.88213      4.64092         0.007515     -0.006355     -0.006875
     17.44916      2.87731      4.64223         0.008409     -0.005083     -0.006205
     11.48196     -3.51627      4.63021         0.004767      0.008966     -0.014767
      7.21075      0.26139     -1.94690         0.012521      0.002094     -0.011447
      9.76195     -0.14789      7.42944        -0.004313     -0.000783      0.003177
      5.49074      3.62977      0.85233        -0.002861      0.000351      0.005315
     10.20439      3.62495      0.85364        -0.011339     -0.009512      0.001089
      6.30185      6.25533      7.43884        -0.133243     -0.076008     -0.315858
      8.95084     -2.77345      0.84293        -0.000643     -0.000214      0.004226
     13.66449     -2.77827      0.84424        -0.002779      0.001239      0.003472
     12.39377      3.32306     10.24450        -0.013672     -0.026752      0.000645
      6.05789     -1.92325     -2.92983        -0.015694     -0.024710      0.005439
     10.77154     -1.92807     -2.92852        -0.015779     -0.017883      0.016292
      6.86900      0.70232      3.65668        -0.014708     -0.017229      0.014851
     11.58265      0.69749      3.65799        -0.009387     -0.016910     -0.001635
     16.29631      0.69267      3.65930        -0.014694     -0.022648      0.005612
      4.67498      4.52445      6.32096        -0.121059     -0.302764      0.029185
      9.38863      4.51962      6.32227         0.013190     -0.012363     -0.007073
     14.10228      4.51480      6.32358         0.015687     -0.004228     -0.004508
      8.13508     -1.87877      6.31156         0.015483     -0.002039     -0.006090
      3.86387      1.89888     -0.26555         0.016454      0.002069     -0.006594
      8.57752      1.89406     -0.26424         0.016014     -0.006990     -0.007172
      2.88038      4.32408      2.35907         0.015886      0.009168      0.027998
      7.59404      4.31926      2.36038         0.012901      0.005866      0.033751
     12.30769      4.31444      2.36169         0.010009      0.007467      0.028282
      6.34048     -2.07914      2.34967         0.019537      0.005904      0.035588
     11.05413     -2.08396      2.35098         0.013917      0.011179      0.013446
     15.76778     -2.08878      2.35229         0.012228      0.011658      0.011625
     10.79861      1.52794      7.59149         0.006493     -0.002406     -0.013096
     15.51226      1.52312      7.59280         0.008680      0.000704     -0.020981
     11.24105      5.30077      1.01568         0.038481     -0.011033     -0.022498
      5.27385     -1.09280      1.00367        -0.063246     -0.080345     -0.058314
      9.98750     -1.09763      1.00498        -0.001439     -0.015475     -0.004016
     14.70115     -1.10245      1.00628         0.021459     -0.018591      0.005406
      2.52500      4.35734      4.01160        -0.031271     -0.000832     -0.018703
      7.23865      4.35252      4.01291         0.030811     -0.005322     -0.023843
     11.95230      4.34769      4.01422        -0.010412      0.007566     -0.008066
      5.98509     -2.04588      4.00220        -0.013975      0.003683     -0.011834
     10.69874     -2.05070      4.00351        -0.012880     -0.005460      0.005295
     15.41240     -2.05553      4.00482        -0.018449     -0.002734      0.006374
      2.89451      1.08275      2.16601         0.023174     -0.010220     -0.011284
      7.60816      1.07793      2.16732         0.003933      0.001858     -0.013905
     12.32181      1.07311      2.16863        -0.000678     -0.004736      0.023438
      8.41927      3.70350      8.75383         0.013702      0.015506      0.000595
     13.13292      3.69867      8.75514         0.009331      0.010508     -0.004256
      6.79704     -1.54763     -4.41919         0.016763      0.003021     -0.001742
      5.41393      6.00174      6.00096         0.163141      0.659805      0.418652
     10.13121      6.01279      6.01388        -0.011046      0.026786     -0.006860
     12.78020     -3.01599     -0.58203        -0.005354      0.012010     -0.009721
      8.87766     -0.38561      6.00317        -0.002104      0.011698     -0.006511
     13.59131     -0.39043      6.00448        -0.004526      0.009833     -0.007026
      9.32010      3.38723     -0.57263        -0.000291      0.021082     -0.002271
 -----------------------------------------------------------------------------------
    total drift:                                0.001238     -0.001198      0.002620
```

## Frequencies at the wave vectors that the supercell holds, in THz

(0.333, 0.333, −0.333): 1.97 2.66 2.97 3.15 3.62 3.82 4.08 4.54 4.89 5.07 5.39 5.99 6.37 7.09 7.49 7.90 8.10 8.57 8.87 9.45 9.84 10.61 10.85 11.33 12.22 12.93 13.30 13.71 14.04 14.64 15.50 16.35 17.70 18.09 19.40 20.03 20.48 21.27 21.69 22.14 22.36 22.83 23.72 24.56 25.80 26.67 27.05 27.33

(−0.167, 0.333, −0.333): 1.97 2.35 2.72 2.90 3.14 3.54 3.99 4.44 4.69 5.08 5.25 5.98 6.13 6.91 7.40 7.95 8.47 8.63 9.19 9.87 10.09 10.70 10.89 11.40 12.21 12.61 13.38 13.58 13.96 14.66 15.30 16.62 17.72 18.45 19.27 19.60 20.64 21.21 21.58 22.00 22.43 22.79 23.72 25.08 25.69 26.16 26.71 28.03

(0.500, 0.000, 0.000): 2.17 2.47 2.98 3.32 3.62 3.76 4.19 4.49 4.97 5.11 5.58 6.16 6.53 6.71 7.68 7.80 8.27 8.83 9.23 9.33 9.48 10.42 10.73 11.47 11.90 12.82 13.09 13.62 13.88 14.43 15.68 16.03 17.85 18.39 19.29 19.79 20.72 21.33 22.02 22.49 22.77 22.78 23.42 24.12 25.75 26.29 27.26 27.47
